# Thermal expansion and heat capacity: BaReMo5, polymorph F1 (part 2 of 2)

Calculated in a learned interatomic potential, except where DFT or a functional is named.

BaReMo5 is treated as an alloy, with no charges.

## Ordering F1-345

The ordering (Pmm2, 42 atoms) was taken from DFT and relaxed again in the learned potential, since phonons need a structure at rest in the forces that are used. Its volume went from 21.845 to 21.561 Å³ per atom, a change of −1.3%, and the furthest that an atom moved within the cell was 0.290 Å. The conventional cell is then a = 4.428, b = 4.428 and c = 46.190 Å, with α = 90.0°, β = 90.0° and γ = 90.0°.

The force constants come from moving each of the 42 atoms of the primitive cell by ±0.02 Å along three axes, in a supercell of 2520 atoms whose shortest repeat is 36.5 Å. On a mesh of 16×16×2 wave vectors, which avoids Γ, the frequencies reach 8.30 THz and average 4.93 THz. The lowest is 0.20 THz, so none is imaginary.

The mesh's modes are spread as follows, per atom of the crystal. Each mode is divided among the elements by their shares of its kinetic energy.

| Frequency (THz) | All | Mo | Re | Ba |
| --- | --- | --- | --- | --- |
| 0.00 to 0.28 | 0.0004 | 0.0002 | 0.0001 | 0.0001 |
| 0.28 to 0.55 | 0.0056 | 0.0007 | 0.0003 | 0.0046 |
| 0.55 to 0.83 | 0.0171 | 0.0013 | 0.0006 | 0.0151 |
| 0.83 to 1.11 | 0.0442 | 0.0026 | 0.0013 | 0.0403 |
| 1.11 to 1.38 | 0.0730 | 0.0049 | 0.0027 | 0.0653 |
| 1.38 to 1.66 | 0.0783 | 0.0060 | 0.0036 | 0.0687 |
| 1.66 to 1.94 | 0.0694 | 0.0086 | 0.0055 | 0.0553 |
| 1.94 to 2.21 | 0.0874 | 0.0111 | 0.0084 | 0.0680 |
| 2.21 to 2.49 | 0.0920 | 0.0158 | 0.0139 | 0.0623 |
| 2.49 to 2.77 | 0.0646 | 0.0174 | 0.0193 | 0.0279 |
| 2.77 to 3.04 | 0.0532 | 0.0218 | 0.0237 | 0.0076 |
| 3.04 to 3.32 | 0.0714 | 0.0263 | 0.0376 | 0.0075 |
| 3.32 to 3.60 | 0.0822 | 0.0287 | 0.0522 | 0.0013 |
| 3.60 to 3.87 | 0.1019 | 0.0316 | 0.0692 | 0.0011 |
| 3.87 to 4.15 | 0.0913 | 0.0375 | 0.0529 | 0.0010 |
| 4.15 to 4.43 | 0.1032 | 0.0694 | 0.0334 | 0.0005 |
| 4.43 to 4.70 | 0.1376 | 0.1074 | 0.0299 | 0.0003 |
| 4.70 to 4.98 | 0.1715 | 0.1518 | 0.0194 | 0.0003 |
| 4.98 to 5.25 | 0.1921 | 0.1806 | 0.0110 | 0.0004 |
| 5.25 to 5.53 | 0.1950 | 0.1876 | 0.0071 | 0.0003 |
| 5.53 to 5.81 | 0.1897 | 0.1843 | 0.0053 | 0.0001 |
| 5.81 to 6.08 | 0.1606 | 0.1568 | 0.0037 | 0.0001 |
| 6.08 to 6.36 | 0.1580 | 0.1539 | 0.0039 | 0.0001 |
| 6.36 to 6.64 | 0.1151 | 0.1111 | 0.0039 | 0.0001 |
| 6.64 to 6.91 | 0.1191 | 0.1135 | 0.0056 | 0.0001 |
| 6.91 to 7.19 | 0.1184 | 0.1131 | 0.0053 | 0.0000 |
| 7.19 to 7.47 | 0.1536 | 0.1496 | 0.0041 | 0.0000 |
| 7.47 to 7.74 | 0.1576 | 0.1547 | 0.0028 | 0.0000 |
| 7.74 to 8.02 | 0.0724 | 0.0711 | 0.0012 | 0.0000 |
| 8.02 to 8.30 | 0.0238 | 0.0234 | 0.0004 | 0.0000 |

### Heat capacity and entropy

With x = hν/kT, a mode adds k·x²eˣ/(eˣ − 1)² to the heat capacity, k[x/(eˣ − 1) − ln(1 − e⁻ˣ)] to the entropy, and hν/2 + kT ln(1 − e⁻ˣ) to the free energy. These are averaged over the mesh, and given per atom. The mean square frequency is 27.99 THz², which corresponds to a Debye temperature of (h/k)·√(5⟨ν²⟩/3) = 328 K.

| T (K) | Free energy (meV) | Energy (meV) | Entropy (k) | Cv (k) | Cv (J/(g K)) |
| --- | --- | --- | --- | --- | --- |
| 0 | 30.61 | 30.61 | 0.0000 | 0.0000 | 0.0000 |
| 30 | 30.47 | 30.92 | 0.1725 | 0.3563 | 0.0258 |
| 40 | 30.27 | 31.32 | 0.3051 | 0.5832 | 0.0423 |
| 50 | 29.94 | 31.93 | 0.4623 | 0.8377 | 0.0607 |
| 75 | 28.46 | 34.42 | 0.9214 | 1.4489 | 0.1050 |
| 100 | 25.95 | 38.06 | 1.4043 | 1.9014 | 0.1378 |
| 125 | 22.43 | 42.50 | 1.8634 | 2.2039 | 0.1597 |
| 150 | 17.95 | 47.48 | 2.2842 | 2.4050 | 0.1743 |
| 200 | 6.49 | 58.40 | 3.0120 | 2.6383 | 0.1912 |
| 250 | −7.82 | 70.06 | 3.6151 | 2.7596 | 0.1999 |
| 300 | −24.53 | 82.11 | 4.1249 | 2.8295 | 0.2050 |
| 350 | −43.27 | 94.40 | 4.5646 | 2.8731 | 0.2082 |
| 400 | −63.78 | 106.85 | 4.9503 | 2.9020 | 0.2103 |
| 450 | −85.87 | 119.40 | 5.2933 | 2.9221 | 0.2117 |
| 500 | −109.35 | 132.02 | 5.6020 | 2.9367 | 0.2128 |
| 600 | −160.01 | 157.42 | 6.1392 | 2.9558 | 0.2142 |
| 700 | −214.93 | 182.94 | 6.5958 | 2.9674 | 0.2150 |
| 800 | −273.51 | 208.55 | 6.9926 | 2.9750 | 0.2156 |
| 900 | −335.31 | 234.21 | 7.3433 | 2.9802 | 0.2159 |
| 1000 | −399.97 | 259.91 | 7.6575 | 2.9840 | 0.2162 |

### Stiffness

The cell was strained by ±0.6% in each of the six Voigt directions, with shears as engineering strains, and its atoms were relaxed each time. x, y and z are the Cartesian axes in which the conventional cell's unit vectors are a = (0.000, 1.000, 0.000), b = (1.000, 0.000, 0.000), c = (0.000, 0.000, −1.000). Stresses are in GPa, and positive in tension.

| Strain | xx | yy | zz | yz | xz | xy | Energy (meV/atom) | Largest shift (Å) |
| --- | --- | --- | --- | --- | --- | --- | --- | --- |
| +xx | 1.421 | 0.506 | 0.099 | 0.000 | 0.000 | 0.000 | 0.578 | 0.034 |
| −xx | −1.456 | −0.523 | −0.099 | 0.000 | 0.000 | 0.000 | 0.587 | 0.035 |
| +yy | 0.506 | 1.421 | 0.098 | 0.000 | 0.000 | 0.000 | 0.578 | 0.034 |
| −yy | −0.523 | −1.456 | −0.098 | 0.000 | 0.000 | 0.000 | 0.587 | 0.035 |
| +zz | 0.096 | 0.096 | 0.144 | 0.000 | 0.000 | 0.000 | 0.061 | 0.083 |
| −zz | −0.099 | −0.099 | −0.140 | 0.000 | 0.000 | 0.000 | 0.058 | 0.081 |
| +yz | −0.001 | 0.000 | −0.002 | 0.145 | 0.000 | 0.000 | 0.060 | 0.066 |
| −yz | −0.001 | 0.000 | −0.002 | −0.145 | 0.000 | 0.000 | 0.060 | 0.066 |
| +xz | 0.001 | −0.001 | −0.002 | 0.000 | 0.145 | 0.000 | 0.060 | 0.066 |
| −xz | 0.000 | −0.001 | −0.002 | 0.000 | −0.145 | 0.000 | 0.060 | 0.066 |
| +xy | −0.005 | −0.005 | 0.000 | 0.000 | 0.000 | 0.547 | 0.222 | 0.000 |
| −xy | −0.005 | −0.005 | 0.000 | 0.000 | 0.000 | −0.547 | 0.222 | 0.000 |

Each column of the stiffness is the difference between two such stresses over 0.012. So C₁₁ = (1.421 − (−1.456))/0.012 = 239.7 GPa. Making the matrix symmetric and giving it the relaxed structure's symmetry changes no entry by more than 0.2 GPa.

| C (GPa) | xx | yy | zz | yz | xz | xy |
| --- | --- | --- | --- | --- | --- | --- |
| xx | 239.7 | 85.8 | 16.4 | 0.0 | 0.0 | 0.0 |
| yy | 85.8 | 239.7 | 16.3 | 0.0 | 0.0 | 0.0 |
| zz | 16.4 | 16.3 | 23.7 | 0.0 | 0.0 | 0.0 |
| yz | 0.0 | 0.0 | 0.0 | 24.2 | 0.0 | 0.0 |
| xz | 0.0 | 0.0 | 0.0 | 0.0 | 24.2 | 0.0 |
| xy | 0.0 | 0.0 | 0.0 | 0.0 | 0.0 | 91.1 |

Its least eigenvalue is 21.9 GPa, so it resists every strain. Its inverse is the compliance S, and one over the sum of S's upper left nine entries is the static bulk modulus under even pressure, 23.3 GPa.

### Grüneisen parameters

The force constants were calculated again in each of the twelve strained cells. A mode with eigenvector e and angular frequency ω then has γᵢ = −⟨e|∂D/∂εᵢ|e⟩/(2ω²) = −∂ln ω/∂εᵢ, where D is the dynamical matrix, and its volume parameter is the mean of γ along x, y and z. The optical modes at Γ are these. Each tensor is given the relaxed structure's symmetry, since a supercell can have less. Modes within 0.005 THz share their mean.

| Mode | THz | Mostly | γ xx | γ yy | γ zz | γ volume |
| --- | --- | --- | --- | --- | --- | --- |
| 4 | 0.49 | Ba 87% | 0.43 | 1.73 | 2.45 | 1.54 |
| 5 | 0.49 | Ba 86% | 0.43 | 1.73 | 2.45 | 1.54 |
| 6 | 0.49 | Ba 86% | 0.43 | 1.73 | 2.45 | 1.54 |
| 7 | 0.54 | Mo 51% | 0.96 | 0.99 | 0.74 | 0.90 |
| 8 | 0.54 | Mo 51% | 0.96 | 0.99 | 0.74 | 0.90 |
| 9 | 0.90 | Ba 72% | −0.72 | −0.14 | −1.36 | −0.74 |
| 10 | 0.94 | Ba 84% | 0.76 | 0.76 | 3.05 | 1.52 |
| 11 | 0.94 | Ba 84% | 0.76 | 0.76 | 3.05 | 1.52 |
| 12 | 1.08 | Mo 46% | 0.96 | 1.06 | 0.94 | 0.98 |
| 13 | 1.08 | Mo 46% | 0.96 | 1.06 | 0.94 | 0.98 |
| 14 | 1.15 | Ba 39% | −0.13 | 0.10 | −0.06 | −0.03 |
| 15 | 1.35 | Ba 78% | 0.76 | 0.75 | 2.95 | 1.48 |
| 16 | 1.35 | Ba 78% | 0.76 | 0.75 | 2.95 | 1.48 |
| 17 | 1.52 | Ba 71% | 0.95 | 0.94 | 2.36 | 1.42 |
| 18 | 1.52 | Ba 71% | 0.95 | 0.94 | 2.36 | 1.42 |
| 19 | 1.61 | Ba 94% | 0.62 | 0.43 | −0.12 | 0.31 |
| 20 | 1.66 | Ba 65% | 0.90 | 0.91 | 2.53 | 1.45 |
| 21 | 1.66 | Ba 64% | 0.90 | 0.91 | 2.53 | 1.45 |
| 22 | 1.89 | Ba 48% | 0.83 | 0.85 | 1.03 | 0.90 |
| 23 | 1.89 | Ba 48% | 0.83 | 0.85 | 1.03 | 0.90 |
| 24 | 2.06 | Mo 46% | −0.10 | −0.10 | 0.75 | 0.18 |
| 25 | 2.19 | Ba 42% | 0.79 | 0.80 | 0.88 | 0.82 |
| 26 | 2.19 | Ba 42% | 0.79 | 0.80 | 0.88 | 0.82 |
| 27 | 2.21 | Ba 94% | 1.11 | 1.21 | 1.63 | 1.32 |
| 28 | 2.49 | Mo 42% | 0.88 | 0.89 | 0.54 | 0.77 |
| 29 | 2.49 | Mo 42% | 0.88 | 0.89 | 0.54 | 0.77 |
| 30 | 2.61 | Ba 78% | 0.82 | 0.75 | 1.41 | 0.99 |
| 31 | 2.85 | Ba 67% | 0.43 | 0.46 | 0.81 | 0.57 |
| 32 | 2.93 | Mo 55% | 1.00 | 1.01 | 0.19 | 0.74 |
| 33 | 2.94 | Mo 55% | 1.00 | 1.01 | 0.19 | 0.74 |
| 34 | 3.19 | Re 65% | 1.05 | 1.04 | 0.08 | 0.72 |
| 35 | 3.19 | Re 65% | 1.05 | 1.04 | 0.08 | 0.72 |
| 36 | 3.26 | Re 44% | −0.36 | −0.28 | 0.35 | −0.10 |
| 37 | 3.69 | Re 79% | −0.07 | −0.47 | 0.19 | −0.12 |
| 38 | 3.71 | Mo 79% | 0.99 | 0.97 | 0.09 | 0.68 |
| 39 | 3.71 | Mo 79% | 0.99 | 0.97 | 0.09 | 0.68 |
| 40 | 3.94 | Mo 63% | 1.14 | 1.13 | 0.03 | 0.77 |
| 41 | 3.94 | Mo 63% | 1.14 | 1.13 | 0.03 | 0.77 |
| 42 | 4.12 | Mo 53% | 0.05 | 1.78 | 0.09 | 0.64 |
| 43 | 4.12 | Re 85% | 0.05 | 1.78 | 0.09 | 0.64 |
| 44 | 4.14 | Mo 54% | 3.01 | 0.13 | 0.08 | 1.07 |
| 45 | 4.15 | Re 70% | 0.05 | −0.30 | 0.20 | −0.02 |
| 46 | 4.37 | Mo 58% | −0.50 | 0.88 | 0.20 | 0.19 |
| 47 | 4.39 | Mo 53% | 1.63 | 1.74 | 0.08 | 1.15 |
| 48 | 4.40 | Mo 52% | 1.63 | 1.74 | 0.08 | 1.15 |
| 49 | 4.46 | Mo 79% | 0.71 | −0.68 | 0.18 | 0.07 |
| 50 | 4.48 | Mo 58% | 3.74 | 0.52 | 0.11 | 1.46 |
| 51 | 4.49 | Mo 57% | 0.52 | 3.71 | 0.09 | 1.44 |
| 52 | 4.65 | Mo 70% | 1.92 | 1.90 | 0.11 | 1.31 |
| 53 | 4.65 | Mo 70% | 1.92 | 1.90 | 0.11 | 1.31 |
| 54 | 4.81 | Mo 50% | 0.10 | 0.10 | 0.20 | 0.14 |
| 55 | 4.83 | Mo 75% | 0.24 | 2.91 | 0.05 | 1.07 |
| 56 | 4.84 | Mo 74% | 2.92 | 0.19 | 0.08 | 1.07 |
| 57 | 4.90 | Mo 92% | 0.39 | 0.22 | 0.09 | 0.23 |
| 58 | 4.97 | Mo 82% | −0.06 | 2.86 | 0.12 | 0.97 |
| 59 | 4.98 | Mo 82% | 2.84 | 0.00 | 0.11 | 0.98 |
| 60 | 5.06 | Mo 88% | −0.58 | −0.25 | 0.17 | −0.22 |
| 61 | 5.07 | Mo 88% | 2.04 | 2.05 | 0.05 | 1.38 |
| 62 | 5.07 | Mo 88% | 2.04 | 2.05 | 0.05 | 1.38 |
| 63 | 5.17 | Mo 93% | 2.37 | 1.54 | 0.08 | 1.33 |
| 64 | 5.17 | Mo 93% | 1.24 | 2.71 | 0.10 | 1.35 |
| 65 | 5.28 | Mo 93% | 0.29 | −0.15 | 0.11 | 0.08 |
| 66 | 5.30 | Mo 97% | 1.71 | 1.70 | 0.12 | 1.17 |
| 67 | 5.30 | Mo 97% | 1.71 | 1.70 | 0.12 | 1.17 |
| 68 | 5.35 | Mo 91% | 0.10 | −0.38 | 0.20 | −0.03 |
| 69 | 5.45 | Mo 94% | 2.34 | 1.07 | 0.04 | 1.15 |
| 70 | 5.46 | Mo 95% | 1.98 | 1.52 | 0.02 | 1.17 |
| 71 | 5.48 | Mo 98% | 0.59 | 2.46 | 0.07 | 1.04 |
| 72 | 5.51 | Mo 94% | −0.48 | 0.09 | 0.01 | −0.13 |
| 73 | 5.52 | Mo 98% | 2.20 | 0.99 | 0.08 | 1.09 |
| 74 | 5.58 | Mo 88% | −0.38 | −0.38 | 0.17 | −0.20 |
| 75 | 5.59 | Mo 97% | 2.24 | 1.28 | 0.05 | 1.19 |
| 76 | 5.61 | Mo 98% | 0.57 | 2.39 | 0.10 | 1.02 |
| 77 | 5.63 | Mo 98% | 1.62 | 1.45 | 0.09 | 1.06 |
| 78 | 5.64 | Mo 98% | 1.62 | 1.45 | 0.09 | 1.06 |
| 79 | 5.68 | Mo 99% | 2.23 | 0.73 | 0.05 | 1.00 |
| 80 | 5.71 | Mo 88% | −0.45 | 0.05 | 0.13 | −0.09 |
| 81 | 5.72 | Mo 99% | 0.82 | 2.36 | 0.07 | 1.08 |
| 82 | 5.80 | Mo 98% | 0.20 | −0.78 | 0.14 | −0.15 |
| 83 | 5.89 | Mo 100% | 1.40 | 1.40 | 0.12 | 0.97 |
| 84 | 5.90 | Mo 100% | 1.40 | 1.40 | 0.12 | 0.97 |
| 85 | 5.93 | Mo 96% | −0.84 | 0.26 | 0.14 | −0.15 |
| 86 | 6.06 | Mo 100% | 1.62 | 1.64 | 0.00 | 1.09 |
| 87 | 6.06 | Mo 100% | 1.62 | 1.64 | 0.00 | 1.09 |
| 88 | 6.15 | Mo 98% | 0.15 | −0.65 | 0.13 | −0.12 |
| 89 | 6.17 | Mo 98% | −0.96 | −0.66 | 0.17 | −0.48 |
| 90 | 6.23 | Mo 100% | 2.05 | 2.05 | 0.04 | 1.38 |
| 91 | 6.23 | Mo 100% | 2.05 | 2.05 | 0.04 | 1.38 |
| 92 | 6.25 | Mo 100% | −0.80 | −0.60 | 0.18 | −0.41 |
| 93 | 6.33 | Mo 99% | 2.04 | 2.07 | 0.06 | 1.39 |
| 94 | 6.33 | Mo 99% | 2.04 | 2.07 | 0.06 | 1.39 |
| 95 | 6.35 | Mo 99% | −0.24 | −0.41 | 0.19 | −0.16 |
| 96 | 6.41 | Mo 98% | −0.80 | −0.57 | 0.19 | −0.39 |
| 97 | 6.49 | Mo 99% | −0.69 | −0.97 | 0.19 | −0.49 |
| 98 | 6.50 | Mo 96% | 1.81 | 2.42 | 0.10 | 1.44 |
| 99 | 6.51 | Mo 97% | 2.42 | 1.79 | 0.07 | 1.43 |
| 100 | 6.53 | Mo 99% | −1.05 | −0.81 | 0.19 | −0.55 |
| 101 | 6.56 | Mo 99% | −0.91 | −1.12 | 0.21 | −0.61 |
| 102 | 6.65 | Mo 98% | −0.34 | −0.29 | 0.15 | −0.16 |
| 103 | 6.66 | Mo 95% | 1.75 | 2.44 | 0.07 | 1.42 |
| 104 | 6.67 | Mo 95% | 2.43 | 1.72 | 0.08 | 1.41 |
| 105 | 6.83 | Mo 99% | 0.02 | −0.12 | 0.16 | 0.02 |
| 106 | 6.85 | Mo 95% | −0.53 | −0.51 | 0.14 | −0.30 |
| 107 | 6.89 | Mo 95% | 2.59 | 1.73 | 0.10 | 1.47 |
| 108 | 6.91 | Mo 95% | 1.66 | 2.61 | 0.07 | 1.45 |
| 109 | 7.07 | Mo 95% | 2.15 | 2.15 | 0.06 | 1.45 |
| 110 | 7.07 | Mo 95% | 2.15 | 2.15 | 0.06 | 1.45 |
| 111 | 7.10 | Mo 97% | 0.15 | 0.14 | 0.12 | 0.14 |
| 112 | 7.18 | Mo 98% | −0.42 | −0.30 | 0.15 | −0.19 |
| 113 | 7.25 | Mo 98% | 0.07 | 0.10 | 0.10 | 0.09 |
| 114 | 7.30 | Mo 97% | −0.08 | −0.04 | 0.13 | 0.00 |
| 115 | 7.34 | Mo 99% | −0.40 | −0.44 | 0.14 | −0.23 |
| 116 | 7.43 | Mo 100% | −0.29 | −0.28 | 0.15 | −0.14 |
| 117 | 7.46 | Mo 97% | 2.22 | 2.22 | 0.05 | 1.50 |
| 118 | 7.46 | Mo 97% | 2.22 | 2.22 | 0.05 | 1.50 |
| 119 | 7.71 | Mo 97% | 2.22 | 2.22 | 0.05 | 1.50 |
| 120 | 7.71 | Mo 97% | 2.22 | 2.22 | 0.05 | 1.50 |
| 121 | 7.87 | Mo 96% | 2.76 | 1.71 | 0.07 | 1.51 |
| 122 | 7.88 | Mo 96% | 1.71 | 2.77 | 0.06 | 1.51 |
| 123 | 8.10 | Mo 96% | 2.28 | 2.29 | 0.05 | 1.54 |
| 124 | 8.10 | Mo 96% | 2.28 | 2.29 | 0.05 | 1.54 |
| 125 | 8.31 | Mo 98% | 2.31 | 2.30 | 0.05 | 1.55 |
| 126 | 8.31 | Mo 98% | 2.31 | 2.30 | 0.05 | 1.55 |

Over the whole mesh, with the branches numbered by frequency at each wave vector:

| Branch | Range (THz) | Mean γ | Its standard deviation | Heat capacity at 300 K (k) | Mostly |
| --- | --- | --- | --- | --- | --- |
| 1 | 0.20 to 1.41 | 0.66 | 0.96 | 0.998 | Ba 98% |
| 2 | 0.31 to 1.47 | 0.25 | 0.88 | 0.998 | Ba 98% |
| 3 | 0.43 to 1.62 | 0.08 | 1.03 | 0.997 | Ba 98% |
| 4 | 0.47 to 1.66 | 0.55 | 0.67 | 0.997 | Ba 96% |
| 5 | 0.48 to 1.74 | 0.47 | 0.69 | 0.996 | Ba 94% |
| 6 | 0.59 to 1.74 | 0.23 | 0.60 | 0.996 | Ba 94% |
| 7 | 0.66 to 1.85 | 0.81 | 0.61 | 0.996 | Ba 92% |
| 8 | 0.76 to 1.88 | 0.64 | 0.36 | 0.995 | Ba 90% |
| 9 | 0.88 to 2.06 | 0.81 | 0.36 | 0.994 | Ba 87% |
| 10 | 0.92 to 2.07 | 0.81 | 0.24 | 0.993 | Ba 85% |
| 11 | 0.99 to 2.31 | 0.95 | 0.31 | 0.992 | Ba 80% |
| 12 | 1.05 to 2.31 | 1.04 | 0.25 | 0.992 | Ba 82% |
| 13 | 1.15 to 2.40 | 1.05 | 0.28 | 0.992 | Ba 79% |
| 14 | 1.31 to 2.51 | 1.04 | 0.23 | 0.991 | Ba 80% |
| 15 | 1.33 to 2.53 | 1.07 | 0.21 | 0.990 | Ba 74% |
| 16 | 1.34 to 2.54 | 1.07 | 0.21 | 0.990 | Ba 73% |
| 17 | 1.53 to 2.66 | 1.10 | 0.25 | 0.989 | Ba 73% |
| 18 | 1.56 to 2.66 | 1.11 | 0.21 | 0.989 | Ba 69% |
| 19 | 1.64 to 2.97 | 0.78 | 0.20 | 0.987 | Re 46% |
| 20 | 1.66 to 3.13 | 0.73 | 0.34 | 0.986 | Re 36% |
| 21 | 1.67 to 3.14 | 0.72 | 0.35 | 0.985 | Re 37% |
| 22 | 1.91 to 3.41 | 0.90 | 0.30 | 0.984 | Re 38% |
| 23 | 1.91 to 3.41 | 0.85 | 0.30 | 0.983 | Mo 42% |
| 24 | 2.07 to 3.50 | 0.68 | 0.24 | 0.981 | Re 47% |
| 25 | 2.21 to 3.57 | 0.66 | 0.30 | 0.980 | Re 49% |
| 26 | 2.21 to 3.75 | 0.56 | 0.31 | 0.979 | Re 48% |
| 27 | 2.27 to 3.78 | 0.82 | 0.20 | 0.978 | Re 53% |
| 28 | 2.50 to 3.78 | 0.79 | 0.21 | 0.977 | Re 56% |
| 29 | 2.50 to 3.79 | 0.42 | 0.31 | 0.977 | Re 57% |
| 30 | 2.61 to 3.81 | 0.66 | 0.23 | 0.975 | Re 60% |
| 31 | 2.86 to 3.83 | 0.71 | 0.31 | 0.975 | Re 64% |
| 32 | 2.95 to 3.86 | 0.77 | 0.18 | 0.973 | Re 58% |
| 33 | 2.95 to 3.87 | 0.73 | 0.16 | 0.972 | Re 63% |
| 34 | 3.16 to 3.91 | 0.74 | 0.20 | 0.971 | Re 61% |
| 35 | 3.20 to 3.99 | 0.73 | 0.15 | 0.970 | Re 71% |
| 36 | 3.29 to 4.11 | 0.69 | 0.32 | 0.969 | Re 59% |
| 37 | 3.69 to 4.14 | 0.76 | 0.20 | 0.967 | Re 52% |
| 38 | 3.72 to 4.25 | 0.66 | 0.30 | 0.966 | Re 50% |
| 39 | 3.72 to 4.38 | 0.48 | 0.17 | 0.965 | Mo 55% |
| 40 | 3.95 to 4.44 | 0.61 | 0.20 | 0.964 | Mo 62% |
| 41 | 3.95 to 4.46 | 0.69 | 0.21 | 0.963 | Mo 68% |
| 42 | 4.05 to 4.49 | 0.76 | 0.23 | 0.962 | Mo 72% |
| 43 | 4.13 to 4.53 | 0.77 | 0.20 | 0.960 | Mo 69% |
| 44 | 4.15 to 4.56 | 0.70 | 0.19 | 0.960 | Mo 68% |
| 45 | 4.20 to 4.57 | 0.66 | 0.18 | 0.959 | Mo 71% |
| 46 | 4.37 to 4.60 | 0.78 | 0.25 | 0.958 | Mo 75% |
| 47 | 4.40 to 4.71 | 0.72 | 0.27 | 0.957 | Mo 77% |
| 48 | 4.41 to 4.73 | 0.78 | 0.29 | 0.956 | Mo 75% |
| 49 | 4.47 to 4.76 | 0.65 | 0.34 | 0.955 | Mo 80% |
| 50 | 4.50 to 4.80 | 0.68 | 0.34 | 0.954 | Mo 82% |
| 51 | 4.53 to 4.83 | 0.81 | 0.29 | 0.953 | Mo 85% |
| 52 | 4.66 to 4.88 | 0.82 | 0.20 | 0.952 | Mo 88% |
| 53 | 4.68 to 4.96 | 0.83 | 0.21 | 0.951 | Mo 87% |
| 54 | 4.79 to 5.03 | 0.77 | 0.26 | 0.951 | Mo 89% |
| 55 | 4.83 to 5.04 | 0.70 | 0.17 | 0.950 | Mo 90% |
| 56 | 4.84 to 5.09 | 0.74 | 0.19 | 0.949 | Mo 90% |
| 57 | 4.88 to 5.15 | 0.74 | 0.17 | 0.948 | Mo 92% |
| 58 | 4.89 to 5.17 | 0.74 | 0.18 | 0.948 | Mo 93% |
| 59 | 4.91 to 5.21 | 0.71 | 0.19 | 0.947 | Mo 93% |
| 60 | 4.93 to 5.23 | 0.72 | 0.19 | 0.946 | Mo 94% |
| 61 | 4.94 to 5.26 | 0.72 | 0.17 | 0.946 | Mo 94% |
| 62 | 4.96 to 5.38 | 0.75 | 0.22 | 0.945 | Mo 94% |
| 63 | 4.97 to 5.43 | 0.76 | 0.19 | 0.944 | Mo 95% |
| 64 | 4.97 to 5.45 | 0.74 | 0.19 | 0.943 | Mo 95% |
| 65 | 4.99 to 5.50 | 0.67 | 0.18 | 0.943 | Mo 95% |
| 66 | 5.00 to 5.56 | 0.74 | 0.20 | 0.942 | Mo 96% |
| 67 | 5.00 to 5.57 | 0.69 | 0.16 | 0.941 | Mo 96% |
| 68 | 5.03 to 5.59 | 0.73 | 0.17 | 0.940 | Mo 96% |
| 69 | 5.06 to 5.62 | 0.75 | 0.17 | 0.940 | Mo 96% |
| 70 | 5.07 to 5.63 | 0.75 | 0.15 | 0.939 | Mo 97% |
| 71 | 5.08 to 5.68 | 0.78 | 0.17 | 0.939 | Mo 97% |
| 72 | 5.08 to 5.68 | 0.72 | 0.15 | 0.938 | Mo 97% |
| 73 | 5.10 to 5.72 | 0.73 | 0.15 | 0.937 | Mo 97% |
| 74 | 5.11 to 5.81 | 0.70 | 0.17 | 0.936 | Mo 97% |
| 75 | 5.14 to 5.84 | 0.74 | 0.17 | 0.936 | Mo 97% |
| 76 | 5.15 to 5.87 | 0.71 | 0.15 | 0.935 | Mo 97% |
| 77 | 5.18 to 5.89 | 0.70 | 0.14 | 0.934 | Mo 97% |
| 78 | 5.22 to 5.92 | 0.71 | 0.16 | 0.934 | Mo 97% |
| 79 | 5.26 to 5.98 | 0.69 | 0.17 | 0.933 | Mo 98% |
| 80 | 5.30 to 6.00 | 0.69 | 0.20 | 0.932 | Mo 97% |
| 81 | 5.31 to 6.04 | 0.66 | 0.20 | 0.931 | Mo 97% |
| 82 | 5.35 to 6.07 | 0.61 | 0.24 | 0.931 | Mo 98% |
| 83 | 5.38 to 6.12 | 0.68 | 0.22 | 0.930 | Mo 98% |
| 84 | 5.38 to 6.14 | 0.70 | 0.22 | 0.929 | Mo 97% |
| 85 | 5.55 to 6.17 | 0.63 | 0.25 | 0.928 | Mo 98% |
| 86 | 5.56 to 6.19 | 0.71 | 0.23 | 0.927 | Mo 98% |
| 87 | 5.65 to 6.23 | 0.64 | 0.26 | 0.926 | Mo 98% |
| 88 | 5.67 to 6.26 | 0.59 | 0.33 | 0.925 | Mo 98% |
| 89 | 5.70 to 6.28 | 0.55 | 0.33 | 0.924 | Mo 98% |
| 90 | 5.71 to 6.33 | 0.63 | 0.30 | 0.924 | Mo 98% |
| 91 | 5.78 to 6.39 | 0.67 | 0.28 | 0.923 | Mo 98% |
| 92 | 5.82 to 6.42 | 0.65 | 0.25 | 0.922 | Mo 98% |
| 93 | 6.09 to 6.65 | 0.87 | 0.23 | 0.919 | Mo 97% |
| 94 | 6.12 to 6.69 | 0.91 | 0.25 | 0.918 | Mo 97% |
| 95 | 6.17 to 6.71 | 0.85 | 0.22 | 0.917 | Mo 96% |
| 96 | 6.18 to 6.86 | 0.85 | 0.29 | 0.916 | Mo 96% |
| 97 | 6.30 to 6.89 | 0.89 | 0.20 | 0.915 | Mo 96% |
| 98 | 6.36 to 6.91 | 0.91 | 0.24 | 0.913 | Mo 96% |
| 99 | 6.45 to 6.94 | 0.96 | 0.26 | 0.912 | Mo 96% |
| 100 | 6.52 to 6.99 | 0.85 | 0.24 | 0.910 | Mo 95% |
| 101 | 6.57 to 7.01 | 0.90 | 0.26 | 0.908 | Mo 95% |
| 102 | 6.63 to 7.04 | 0.81 | 0.30 | 0.907 | Mo 95% |
| 103 | 6.67 to 7.31 | 0.92 | 0.21 | 0.905 | Mo 95% |
| 104 | 6.69 to 7.38 | 0.88 | 0.19 | 0.904 | Mo 96% |
| 105 | 6.79 to 7.42 | 0.75 | 0.28 | 0.902 | Mo 96% |
| 106 | 6.82 to 7.46 | 0.82 | 0.27 | 0.901 | Mo 96% |
| 107 | 6.85 to 7.49 | 0.90 | 0.22 | 0.899 | Mo 96% |
| 108 | 6.89 to 7.54 | 0.94 | 0.19 | 0.898 | Mo 96% |
| 109 | 6.94 to 7.59 | 0.88 | 0.20 | 0.897 | Mo 96% |
| 110 | 6.96 to 7.62 | 0.97 | 0.18 | 0.896 | Mo 96% |
| 111 | 7.01 to 7.66 | 0.98 | 0.19 | 0.894 | Mo 97% |
| 112 | 7.05 to 7.69 | 0.75 | 0.39 | 0.893 | Mo 97% |
| 113 | 7.09 to 7.74 | 0.79 | 0.34 | 0.892 | Mo 97% |
| 114 | 7.13 to 7.76 | 0.90 | 0.32 | 0.891 | Mo 98% |
| 115 | 7.16 to 7.77 | 0.83 | 0.30 | 0.890 | Mo 97% |
| 116 | 7.21 to 7.80 | 0.84 | 0.28 | 0.889 | Mo 97% |
| 117 | 7.24 to 7.83 | 0.89 | 0.21 | 0.888 | Mo 98% |
| 118 | 7.24 to 7.88 | 0.78 | 0.29 | 0.887 | Mo 98% |
| 119 | 7.26 to 7.94 | 0.90 | 0.27 | 0.886 | Mo 99% |
| 120 | 7.30 to 8.05 | 0.87 | 0.28 | 0.885 | Mo 99% |
| 121 | 7.34 to 8.12 | 0.98 | 0.25 | 0.884 | Mo 99% |
| 122 | 7.36 to 8.16 | 0.90 | 0.32 | 0.882 | Mo 99% |
| 123 | 7.39 to 8.20 | 0.92 | 0.32 | 0.881 | Mo 99% |
| 124 | 7.49 to 8.24 | 0.93 | 0.37 | 0.880 | Mo 99% |
| 125 | 7.52 to 8.29 | 1.04 | 0.38 | 0.878 | Mo 99% |
| 126 | 7.55 to 8.30 | 1.01 | 0.49 | 0.875 | Mo 99% |

### Expansion to first order

Warming at a fixed cell builds up a thermal pressure, positive in compression, whose slope with temperature is Σ c·γᵢ/V over the modes, where c is a mode's heat capacity. Letting the cell yield turns that into α = S·Σ c·γ/V. At 300 K, Cv = 2.8295 k per atom and V = 21.561 Å³ per atom, so Cv/V = 1.8118 MPa/K.

| Direction | γ, weighted by heat capacity | Thermal pressure's slope (MPa/K) | α (10⁻⁶/K) |
| --- | --- | --- | --- |
| xx | 1.009 | 1.828 | 4.92 |
| yy | 1.012 | 1.834 | 4.96 |
| zz | 0.267 | 0.483 | 13.58 |
| yz | 0.000 | 0.000 | 0.00 |
| xz | 0.000 | 0.000 | 0.00 |
| xy | 0.000 | 0.000 | 0.00 |

The first three add up to a volume coefficient of 23.5×10⁻⁶/K, and the shears are engineering strains. The tensor's principal values are 4.9, 5.0, 13.6×10⁻⁶/K. Zero-point motion alone swells the static cell by 0.19% in volume. The heat capacity at constant pressure adds T·V·α·C·α, which is 0.0116 k per atom at 300 K.

| T (K) | γ = αBV/Cv | α along a (10⁻⁶/K) | along b | along c | α volume | Volume over the static one (%) | Cp (J/(K mol of atoms)) |
| --- | --- | --- | --- | --- | --- | --- | --- |
| 30 | 0.833 | 0.06 | 0.02 | 8.07 | 8.15 | 0.202 | 2.963 |
| 40 | 0.679 | 0.37 | 0.32 | 10.19 | 10.88 | 0.211 | 4.851 |
| 50 | 0.566 | 0.80 | 0.75 | 11.47 | 13.02 | 0.223 | 6.968 |
| 75 | 0.422 | 1.98 | 1.94 | 12.87 | 16.79 | 0.261 | 12.054 |
| 100 | 0.366 | 2.93 | 2.88 | 13.31 | 19.13 | 0.306 | 15.825 |
| 125 | 0.340 | 3.58 | 3.54 | 13.47 | 20.59 | 0.356 | 18.350 |
| 150 | 0.326 | 4.02 | 3.98 | 13.53 | 21.53 | 0.409 | 20.032 |
| 200 | 0.312 | 4.54 | 4.49 | 13.57 | 22.60 | 0.519 | 21.992 |
| 250 | 0.306 | 4.81 | 4.76 | 13.58 | 23.15 | 0.634 | 23.021 |
| 300 | 0.302 | 4.96 | 4.92 | 13.58 | 23.47 | 0.750 | 23.622 |
| 350 | 0.300 | 5.06 | 5.02 | 13.58 | 23.66 | 0.868 | 24.004 |
| 400 | 0.299 | 5.13 | 5.08 | 13.58 | 23.79 | 0.987 | 24.263 |
| 450 | 0.298 | 5.17 | 5.13 | 13.58 | 23.88 | 1.106 | 24.449 |
| 500 | 0.297 | 5.20 | 5.16 | 13.58 | 23.95 | 1.226 | 24.589 |
| 600 | 0.296 | 5.25 | 5.20 | 13.58 | 24.03 | 1.466 | 24.784 |
| 700 | 0.296 | 5.27 | 5.23 | 13.58 | 24.09 | 1.706 | 24.918 |
| 800 | 0.295 | 5.29 | 5.25 | 13.58 | 24.12 | 1.947 | 25.017 |
| 900 | 0.295 | 5.30 | 5.26 | 13.58 | 24.14 | 2.189 | 25.097 |
| 1000 | 0.295 | 5.31 | 5.27 | 13.58 | 24.16 | 2.430 | 25.164 |

Under 30 K the mesh is too coarse for the few modes that count.

### The quasi-harmonic approximation over volume

At each of these volumes the cell's shape and the atoms were relaxed in the static potential, and the phonons were calculated again. Energies are in meV per atom, the static one being measured from the static minimum.

| Change (%) | Volume (Å³/atom) | Static energy | Static pressure (GPa) | Lowest mode (THz) | Mean (THz) | Phonons' free energy at 0 K | 300 K | 600 K | 900 K | In the fit |
| --- | --- | --- | --- | --- | --- | --- | --- | --- | --- | --- |
| −3.5 | 20.807 | 2.05 | 0.917 | 0.21 | 4.972 | 30.84 | −23.61 | −158.21 | −332.63 | yes |
| −2.0 | 21.130 | 0.63 | 0.491 | 0.21 | 4.956 | 30.74 | −23.94 | −158.87 | −333.61 | yes |
| −1.0 | 21.346 | 0.16 | 0.230 | 0.20 | 4.944 | 30.67 | −24.27 | −159.51 | −334.57 | yes |
| 0.0 | 21.561 | 0.00 | 0.000 | 0.20 | 4.934 | 30.61 | −24.53 | −160.00 | −335.31 | yes |
| 1.0 | 21.777 | 0.16 | −0.205 | 0.20 | 4.924 | 30.55 | −24.81 | −160.56 | −336.15 | yes |
| 2.0 | 21.993 | 0.59 | −0.441 | 0.20 | 4.914 | 30.49 | −25.05 | −161.03 | −336.83 | yes |
| 3.5 | 22.316 | 1.86 | −0.816 | 0.21 | 4.896 | 30.37 | −25.54 | −161.99 | −338.27 | yes |
| 5.0 | 22.639 | 3.86 | −1.153 | 0.20 | 4.874 | 30.24 | −26.31 | −163.51 | −340.55 | yes |
| 7.0 | 23.071 | 7.56 | −1.627 | 0.21 | 4.865 | 30.18 | −26.02 | −162.91 | −339.64 | no |
| 9.5 | 23.610 | 14.02 | −2.201 | 0.09 | 4.824 | 29.92 | −27.43 | −165.67 | −343.75 | no |

Modes that are imaginary or under 0.1 THz are left out of the sums, and take their entropy with them. So the fit uses the longest run of volumes round the static one in which a real lowest mode keeps a third of its frequency, the share that is left out changes by under 0.05%, the cell relaxed, and the results lie on smooth curves.

The static energy is fitted by a third-order Birch–Murnaghan curve, which gives the calculated pressures within 0.05 GPa, and the phonons' free energy by a parabola, which misses it at 300 K by at most 0.104 meV per atom. Their sum F is least at the equilibrium volume. There B = V·∂²F/∂V², α = (∂s/∂V)/B with s the entropy, and Cp = Cv + T·V·B·α².

| T (K) | Volume (Å³/atom) | B (GPa) | α volume (10⁻⁶/K) | The same to first order | Cp (J/(K mol of atoms)) |
| --- | --- | --- | --- | --- | --- |
| 0 | 21.6140 | 23.8 | 0.0 | 0.0 | 0.000 |
| 50 | 21.6236 | 23.6 | 17.8 | 13.0 | 6.976 |
| 75 | 21.6346 | 23.5 | 22.2 | 16.8 | 12.065 |
| 100 | 21.6474 | 23.3 | 25.1 | 19.1 | 15.836 |
| 125 | 21.6616 | 23.1 | 27.1 | 20.6 | 18.359 |
| 150 | 21.6768 | 23.0 | 28.5 | 21.5 | 20.040 |
| 200 | 21.7088 | 22.6 | 30.6 | 22.6 | 21.997 |
| 250 | 21.7427 | 22.3 | 32.1 | 23.2 | 23.025 |
| 300 | 21.7785 | 21.9 | 33.5 | 23.5 | 23.627 |
| 350 | 21.8160 | 21.5 | 34.8 | 23.7 | 24.012 |
| 400 | 21.8545 | 21.2 | 36.1 | 23.8 | 24.278 |
| 450 | 21.8949 | 20.8 | 37.4 | 23.9 | 24.472 |
| 500 | 21.9365 | 20.4 | 38.8 | 23.9 | 24.623 |
| 600 | 22.0250 | 19.7 | 41.7 | 24.0 | 24.851 |
| 700 | 22.1203 | 18.9 | 45.0 | 24.1 | 25.031 |
| 800 | 22.2243 | 18.1 | 48.7 | 24.1 | 25.197 |
| 900 | 22.3375 | 17.3 | 52.9 | 24.1 | 25.368 |
| 1000 | 22.4612 | 16.5 | 57.9 | 24.2 | 25.558 |

### Error bars

The first-order calculation was repeated with a supercell of 1638 atoms, a mesh of 12×12×2 and strains of ±1.0%. Its lowest mode is 0.28 THz. At 300 K the two runs give the following.

| Run | α along a (10⁻⁶/K) | along b | along c | α volume | γ = αBV/Cv | Static B (GPa) | Cp (J/(K mol of atoms)) | Entropy (J/(K mol of atoms)) |
| --- | --- | --- | --- | --- | --- | --- | --- | --- |
| Main | 4.96 | 4.92 | 13.58 | 23.47 | 0.30 | 23.32 | 23.62 | 34.30 |
| Repeated | 4.67 | 4.71 | 18.33 | 27.71 | 0.33 | 21.78 | 23.63 | 34.30 |

The fit over volume was repeated without an outer volume.

| Fit | B (GPa) | α volume (10⁻⁶/K) |
| --- | --- | --- |
| All volumes | 21.90 | 33.50 |
| Without the smallest | 20.86 | 34.40 |
| Without the largest | 22.51 | 29.37 |

The potential was tested against r²SCAN+rVV10 in a cell of 42 atoms of ordering F1-345, at rest and with every atom moved at random by about 0.06 Å along each axis, one way and then the opposite way. The part of the forces that changes sign is harmonic, and the part that keeps its sign is anharmonic.

| Part | DFT's rms force (eV/Å) | The potential's over DFT's, by least squares | Rms miss |
| --- | --- | --- | --- |
| Harmonic | 0.7523 | 1.03 | 8% |
| Anharmonic | 0.1037 | 0.98 | 21% |

Scaling each set of constants to match DFT gives a further row. The expansion goes as the cubic constants over the square of the harmonic ones, γ as their plain ratio, B as the harmonic ones, and the entropy as −1.5R times their logarithm.

| Value | Source | Arithmetic | Change |
| --- | --- | --- | --- |
| Volume expansion, first order (10⁻⁶/K) | supercell, mesh and strain | 27.71 − 23.47 | 4.24 |
| Volume expansion, first order (10⁻⁶/K) | the two theories | 33.50 − 23.47 | 10.03 |
| Volume expansion, first order (10⁻⁶/K) | the overall force ratio to DFT | 23.47 × (1.03²/0.98 − 1) | 1.94 |
| Volume expansion, quasi-harmonic over volume (10⁻⁶/K) | the two theories | 23.47 − 33.50 | −10.03 |
| Volume expansion, quasi-harmonic over volume (10⁻⁶/K) | the fit's range | 29.37 − 33.50 | −4.13 |
| Volume expansion, quasi-harmonic over volume (10⁻⁶/K) | the overall force ratio to DFT | 33.50 × (1.03²/0.98 − 1) | 2.77 |
| Grüneisen parameter, αBV/Cv | supercell, mesh and strain | 0.33 − 0.30 | 0.03 |
| Grüneisen parameter, αBV/Cv | the two theories | 10.03 × 0.0129, which is BV/Cv in 10⁶ K | 0.13 |
| Grüneisen parameter, αBV/Cv | the overall force ratio to DFT | 0.30 × (1.03/0.98 − 1) | 0.02 |
| Cp (J/(K mol of atoms)) | supercell, mesh and strain | 23.63 − 23.62 | 0.01 |
| Cp (J/(K mol of atoms)) | the expansion's bar | 2 × 11.06/23.47 × 0.10, which is Cp − Cv | 0.09 |
| Vibrational entropy (J/(K mol of atoms)) | supercell, mesh and strain | 34.30 − 34.30 | 0.00 |
| Vibrational entropy (J/(K mol of atoms)) | the overall force ratio to DFT | 1.5R × ln 1.03 | 0.37 |
| Static bulk modulus (GPa) | supercell, mesh and strain | 21.78 − 23.32 | −1.54 |
| Static bulk modulus (GPa) | the overall force ratio to DFT | 23.32 × (1/1.03 − 1) | −0.68 |
| Bulk modulus, quasi-harmonic over volume (GPa) | the fit's range | 20.86 − 21.90 | −1.04 |
| Bulk modulus, quasi-harmonic over volume (GPa) | the overall force ratio to DFT | 21.90 × (1/1.03 − 1) | −0.64 |

A value's bar is the root of the sum of the squares of its changes, and at least one in the last place that is printed.

## The polymorph's values

| At 300 K | Value | Error bar | The bar covers | Spread among orderings |
| --- | --- | --- | --- | --- |
| Volume expansion, first order (10⁻⁶/K) | 26.2 | ±9.5 | supercell, mesh and strain; the two theories; the overall force ratio to DFT | 2.0 |
| Volume expansion, quasi-harmonic over volume (10⁻⁶/K) | 32.2 | ±7.8 | the two theories; the fit's range; the overall force ratio to DFT | 1.0 |
| Grüneisen parameter, αBV/Cv | 0.32 | ±0.11 | supercell, mesh and strain; the two theories; the overall force ratio to DFT | 0.01 |
| Cp (J/(K mol of atoms)) | 23.61 | ±0.08 | supercell, mesh and strain; the expansion's bar | 0.01 |
| Vibrational entropy (J/(K mol of atoms)) | 34.18 | ±0.29 | supercell, mesh and strain; the overall force ratio to DFT | 0.08 |
| Static bulk modulus (GPa) | 22.1 | ±0.8 | supercell, mesh and strain; the overall force ratio to DFT | 0.9 |
| Bulk modulus, quasi-harmonic over volume (GPa) | 21.1 | ±0.7 | the fit's range; the overall force ratio to DFT | 0.6 |
| Cp (J/(g K)) | 0.206 | ±0.001 | supercell, mesh and strain; the expansion's bar | 0.000 |
| Debye temperature of the hot limit, from the mean square frequency (K) | 330 | not calculated | nothing | 1 |

The linear expansion of ordering F1-1 at 300 K, to first order and in 10⁻⁶/K, is:

| Run | Along a | Along b | Along c | Least principal value | Middle | Greatest |
| --- | --- | --- | --- | --- | --- | --- |
| Main | 4.7 | 4.7 | 18.3 | 4.7 | 4.7 | 18.3 |
| Repeated with other settings | 4.3 | 4.3 | 26.1 | 4.3 | 4.3 | 26.1 |

Each error bar is the weighted mean of the orderings' own. No bar covers anharmonicity beyond the quasi-harmonic level or the functional's error. The test against DFT enters only as overall ratios of the forces in a fixed cell, and strains nothing, so the potential's error can be far over these bars, most of all in the bulk modulus. The two runs' linear values differ by over half of their range, so the anisotropy isn't resolved. Values above room temperature assume that the phase survives. The electrons' heat capacity is left out.


